# Inelastic neutron scattering: NaCr3Cl8O, polymorph F3

The nominal charges in NaCr3Cl8O are Na +1, Cr +3, Cl -1 and O -2.

Inelastic neutron scattering of polymorph F3: peaks of a powder's coherent one-phonon spectrum at 20 K, from the learned potential's phonons, averaged over Q from 2 to 10 1/Å
Polymorph F3 is an ensemble of orderings, and the values are those of ordering S20 (P1, 26 atoms) alone. It stands for 74% of the weight at 300 K, which is its own and that of any other orderings that weren't calculated and are assigned to it. It is periodic, so disorder among the sites isn't included.
A peak is a bin, 1.06 meV wide, that stands over three combined standard errors above the dip between it and any higher one. The search starts after the first bin that lies wholly above 0.1 THz, and at most the ten highest are listed.
| Energy (meV) | THz | S (fm² per meV and atom) | Standard error of S over ten batches of directions |
| --- | --- | --- | --- |
| 7.9 | 1.92 | 0.3041 | ±0.0099 |
| 14.3 | 3.45 | 0.3151 | ±0.0058 |
| 17.4 | 4.22 | 0.3241 | ±0.0048 |
| 22.7 | 5.49 | 0.1491 | ±0.0024 |
| 24.8 | 6.01 | 0.0905 | ±0.0024 |
| 32.2 | 7.79 | 0.1992 | ±0.0038 |
| 34.3 | 8.31 | 0.1612 | ±0.0040 |
| 37.5 | 9.07 | 0.1243 | ±0.0022 |
| 39.6 | 9.58 | 0.0575 | ±0.0011 |
| 41.7 | 10.09 | 0.0426 | ±0.0007 |

Limits and warnings
The bars cover the sampling alone. Incoherent scattering, absorption, scattering by several phonons and the modes' widths are left out, as is which Q and E an instrument can reach.
For Na in ordering S20 40% of the rms force isn't harmonic at 300 K, so that element's motion is rough from there.
For Na in ordering F3-7 44% of the rms force isn't harmonic at 300 K, so that element's motion is rough from there.
No separate long-range electric term is added to the phonons, so the splitting of longitudinal from transverse optical modes is missing at Γ and rough near it.
The potential has no spins, and magnetic scattering is left out.

Wall time and hardware
The phonons, the pair distributions and the neutron spectra together, in the learned potential, for ordering S20 (26 atoms in the cell): 13 s on one H100 and 20 CPU cores, both shared with up to five other calculations.
The phonons, the pair distributions and the neutron spectra together, in the learned potential, for ordering F3-7 (52 atoms in the cell): 29 s on one H100 and 20 CPU cores, both shared with up to five other calculations.
